# A search under pressure: Rb2Sr2AsN

DFT here is VASP in r²SCAN+rVV10.

S797 at 16 GPa, as DFT relaxed it:
P21/c; a 11.425, b 6.671, c 6.601, α 90.0, β 93.7, γ 90.0
Rb 4e 0.502 0.755 0.496
Rb 4e 0.692 0.997 0.264
Sr 4e 0.120 0.167 0.418
Sr 4e 0.894 0.194 0.007
As 4e 0.313 0.989 0.224
N 4e 0.962 0.959 0.259
Rb has 4 or 5 As/N at 3.10–3.39 Å; Sr has 4 As/N at 2.39–2.99 Å.

VASP's OSZICAR for S797 at 16 GPa, and the stress from its OUTCAR, to which the script adds a correction for the finite basis (the Pulay stress):
       N       E                     dE             d eps       ncg     rms          rms(c)
DAV:   1    -0.384784832593E+03   -0.38478E+03   -0.82201E-05  7064   0.288E-02    0.662E-02
DAV:   2    -0.384784833105E+03   -0.51213E-06   -0.43251E-06  4184   0.107E-02    0.629E-02
DAV:   3    -0.384784834934E+03   -0.18289E-05   -0.42518E-06  3856   0.969E-03    0.113E-02
DAV:   4    -0.384784835336E+03   -0.40209E-06   -0.23998E-06  3600   0.103E-02    0.615E-03
DAV:   5    -0.384784835170E+03    0.16663E-06   -0.17071E-06  3536   0.660E-03
   1 F= -.38478484E+03 E0= -.38478484E+03  d E =-.364823E-12
  in kB     156.15032   158.48091   158.10683     0.00000     0.00000     0.17922
  external pressure =      157.58 kB  Pullay stress =        0.00 kB

P1 at 16 GPa, as DFT relaxed it:
P21/m; a 4.961, b 4.560, c 11.088, α 90.0, β 96.0, γ 90.0
Rb 2e 0.779 0.750 0.187
Rb 2e 0.240 0.750 0.002
Sr 2e 0.670 0.250 0.611
Sr 2e 0.113 0.750 0.625
As 2e 0.693 0.750 0.804
N 2e 0.209 0.250 0.553
Rb has 4 or 5 As/N at 2.87–3.46 Å; Sr has 3 or 5 As/N at 2.31–3.32 Å.

VASP's OSZICAR for P1 at 16 GPa, and the stress from its OUTCAR, to which the script adds a correction for the finite basis (the Pulay stress):
       N       E                     dE             d eps       ncg     rms          rms(c)
DAV:   1    -0.193161579917E+03   -0.19316E+03   -0.93655E+00  3944   0.147E+01    0.397E+01
DAV:   2    -0.192237162908E+03    0.92442E+00   -0.45437E+00  4056   0.926E+00    0.228E+01
DAV:   3    -0.192195768446E+03    0.41394E-01   -0.91342E-01  4408   0.421E+00    0.694E+00
DAV:   4    -0.192172208689E+03    0.23560E-01   -0.14571E-01  4560   0.173E+00    0.229E+00
DAV:   5    -0.192170147607E+03    0.20611E-02   -0.40548E-02  4584   0.651E-01    0.231E+00
DAV:   6    -0.192170666840E+03   -0.51923E-03   -0.56872E-03  3912   0.364E-01    0.946E-01
DAV:   7    -0.192170474105E+03    0.19274E-03   -0.12587E-03  4176   0.163E-01    0.274E-01
DAV:   8    -0.192170465687E+03    0.84173E-05   -0.50410E-04  4504   0.903E-02    0.441E-01
DAV:   9    -0.192170496659E+03   -0.30972E-04   -0.20668E-04  4448   0.541E-02    0.724E-01
DAV:  10    -0.192170459752E+03    0.36907E-04   -0.13990E-04  4128   0.538E-02    0.148E-01
DAV:  11    -0.192170454778E+03    0.49747E-05   -0.32041E-05  3408   0.228E-02    0.117E-01
DAV:  12    -0.192170456516E+03   -0.17380E-05   -0.10814E-05  3120   0.183E-02
   1 F= -.19217046E+03 E0= -.19217046E+03  d E =-.215612E-26
  in kB     159.40260   158.83542   159.79487     0.00000     0.00000     0.04342
  external pressure =      159.34 kB  Pullay stress =        0.00 kB

S2398 at 16 GPa, as DFT relaxed it:
Cmcm; a 5.054, b 14.470, c 6.683, α 90.0, β 90.0, γ 90.0
Rb 4c 0.500 0.823 0.250
Rb 4b 0.500 0.000 0.500
Sr 8f 0.500 0.622 0.474
As 4c 0.500 0.805 0.750
N 4c 0.500 0.520 0.750
Rb has 4 or 6 As/N at 3.04–3.35 Å; Sr has 5 As/N at 2.35–3.23 Å.

VASP's OSZICAR for S2398 at 16 GPa, and the stress from its OUTCAR, to which the script adds a correction for the finite basis (the Pulay stress):
       N       E                     dE             d eps       ncg     rms          rms(c)
DAV:   1    -0.191534003183E+03   -0.19153E+03   -0.44416E+00  4140   0.106E+01    0.372E+01
DAV:   2    -0.191430228792E+03    0.10377E+00   -0.70259E-01  6080   0.446E+00    0.253E+01
DAV:   3    -0.191420512403E+03    0.97164E-02   -0.12722E-01  5716   0.211E+00    0.207E+00
DAV:   4    -0.191421009438E+03   -0.49704E-03   -0.24286E-02  6072   0.725E-01    0.204E+00
DAV:   5    -0.191421150254E+03   -0.14082E-03   -0.28768E-03  6224   0.202E-01    0.221E+00
DAV:   6    -0.191421205058E+03   -0.54805E-04   -0.13102E-03  6224   0.146E-01    0.273E+00
DAV:   7    -0.191421469332E+03   -0.26427E-03   -0.73915E-03  5880   0.422E-01    0.493E+00
DAV:   8    -0.191421597012E+03   -0.12768E-03   -0.28988E-03  5552   0.226E-01    0.379E+00
DAV:   9    -0.191421568550E+03    0.28462E-04   -0.23667E-04  5776   0.623E-02    0.367E+00
DAV:  10    -0.191421360541E+03    0.20801E-03   -0.11247E-04  5560   0.479E-02    0.307E+00
DAV:  11    -0.191421402540E+03   -0.41999E-04   -0.38481E-05  5752   0.358E-02    0.288E+00
DAV:  12    -0.191421408989E+03   -0.64496E-05   -0.24597E-04  5464   0.716E-02    0.161E+00
DAV:  13    -0.191421329546E+03    0.79444E-04   -0.15138E-04  6080   0.431E-02    0.150E+00
DAV:  14    -0.191421468628E+03   -0.13908E-03   -0.46224E-05  4192   0.310E-02    0.170E+00
DAV:  15    -0.191420981768E+03    0.48686E-03   -0.92031E-04  5504   0.120E-01    0.625E-01
DAV:  16    -0.191420876732E+03    0.10504E-03   -0.32185E-04  5392   0.657E-02    0.252E-01
DAV:  17    -0.191420862217E+03    0.14515E-04   -0.59008E-05  4632   0.298E-02    0.130E-01
DAV:  18    -0.191420861541E+03    0.67596E-06   -0.32702E-06  2528   0.111E-02
   1 F= -.19142086E+03 E0= -.19142086E+03  d E =-.220918E-13
  in kB     160.06644   159.99499   159.86569     0.00000    -0.00000     0.00000
  external pressure =      159.98 kB  Pullay stress =        0.00 kB

S1 at 16 GPa, as DFT relaxed it:
C2/m; a 11.487, b 5.054, c 9.085, α 90.0, β 99.9, γ 90.0
Rb 4i 0.701 0.000 0.716
Rb 4i 0.872 0.000 0.434
Sr 4i 0.652 0.000 0.027
Sr 4i 0.533 0.500 0.183
As 4i 0.908 0.500 0.661
N 4i 0.646 0.500 0.976
Rb has 5 As/N at 3.03–3.77 Å; Sr has 4 As/N at 2.30–3.04 Å.

VASP's OSZICAR for S1 at 16 GPa, and the stress from its OUTCAR, to which the script adds a correction for the finite basis (the Pulay stress):
       N       E                     dE             d eps       ncg     rms          rms(c)
DAV:   1    -0.192028124872E+03   -0.19203E+03   -0.50363E+00  5190   0.113E+01    0.402E+01
DAV:   2    -0.191774411900E+03    0.25371E+00   -0.95494E-01  7540   0.514E+00    0.228E+01
DAV:   3    -0.191779691008E+03   -0.52791E-02   -0.14071E-01  6771   0.178E+00    0.233E+00
DAV:   4    -0.191781013051E+03   -0.13220E-02   -0.16097E-02  8364   0.601E-01    0.238E+00
DAV:   5    -0.191781118096E+03   -0.10505E-03   -0.96131E-04  7725   0.135E-01    0.144E+00
DAV:   6    -0.191781081803E+03    0.36294E-04   -0.59143E-04  6452   0.136E-01    0.785E-01
DAV:   7    -0.191781082905E+03   -0.11024E-05   -0.88568E-05  7635   0.482E-02    0.123E-01
DAV:   8    -0.191781083350E+03   -0.44491E-06   -0.43521E-06  3796   0.116E-02
   1 F= -.19178108E+03 E0= -.19178108E+03  d E =-.131377E-21
  in kB     158.91893   159.16000   158.80085    -0.00000    -0.00000    -0.20397
  external pressure =      158.96 kB  Pullay stress =        0.00 kB

Rb3As at 16 GPa, as DFT relaxed it:
Fm-3m; a 7.313, b 7.313, c 7.313, α 90.0, β 90.0, γ 90.0
Rb 4a 0.000 0.000 0.000
Rb 8c 0.250 0.250 0.750
As 4b 0.500 0.000 0.000
Rb has 4 or 6 As at 3.17–3.66 Å.

VASP's OSZICAR for Rb3As at 16 GPa, and the stress from its OUTCAR, to which the script adds a correction for the finite basis (the Pulay stress):
       N       E                     dE             d eps       ncg     rms          rms(c)
DAV:   1    -0.618235664609E+02   -0.61824E+02   -0.10864E+00  2448   0.565E+00    0.878E+00
DAV:   2    -0.618119992058E+02    0.11567E-01   -0.73369E-02  2784   0.136E+00    0.813E+00
DAV:   3    -0.618123652376E+02   -0.36603E-03   -0.17537E-03  2048   0.210E-01    0.657E+00
DAV:   4    -0.618129693817E+02   -0.60414E-03   -0.33839E-03  2704   0.388E-01    0.211E+00
DAV:   5    -0.618128962394E+02    0.73142E-04   -0.27621E-04  2800   0.801E-02    0.170E-01
DAV:   6    -0.618128885644E+02    0.76750E-05   -0.29607E-05  2448   0.280E-02    0.246E-02
DAV:   7    -0.618128882049E+02    0.35946E-06   -0.22553E-06  1952   0.797E-03
   1 F= -.61812888E+02 E0= -.61812888E+02  d E =-.397309E-37
  in kB     159.27504   159.27504   159.27504    -0.00000    -0.00000     0.00000
  external pressure =      159.28 kB  Pullay stress =        0.00 kB

Sr3AsN at 16 GPa, as DFT relaxed it:
Pnma; a 7.524, b 4.055, c 13.412, α 90.0, β 90.0, γ 90.0
Sr 4c 0.698 0.750 0.282
Sr 4c 0.319 0.750 0.497
Sr 4c 0.532 0.250 0.109
As 4c 0.919 0.250 0.165
N 4c 0.637 0.250 0.931
Sr has 5 As/N at 2.36–3.15 Å.

VASP's OSZICAR for Sr3AsN at 16 GPa, and the stress from its OUTCAR, to which the script adds a correction for the finite basis (the Pulay stress):
       N       E                     dE             d eps       ncg     rms          rms(c)
DAV:   1    -0.345613809999E+03   -0.34561E+03   -0.83362E+00  4530   0.114E+01    0.599E+01
DAV:   2    -0.345224528950E+03    0.38928E+00   -0.15332E+00  5936   0.677E+00    0.333E+01
DAV:   3    -0.345231199529E+03   -0.66706E-02   -0.28053E-01  5418   0.222E+00    0.132E+00
DAV:   4    -0.345231666809E+03   -0.46728E-03   -0.21089E-02  6104   0.603E-01    0.177E+00
DAV:   5    -0.345231567014E+03    0.99795E-04   -0.26559E-03  6132   0.267E-01    0.490E-01
DAV:   6    -0.345231557413E+03    0.96011E-05   -0.41976E-04  5304   0.965E-02    0.373E-01
DAV:   7    -0.345231556407E+03    0.10058E-05   -0.47002E-05  4552   0.317E-02
   1 F= -.34523156E+03 E0= -.34523156E+03  d E =-.598138E-23
  in kB     158.97258   157.52735   159.17222     0.00000     0.00000     0.00000
  external pressure =      158.56 kB  Pullay stress =        0.00 kB

Sr3N2 at 16 GPa, as DFT relaxed it:
Ia-3; a 11.436, b 11.436, c 11.436, α 90.0, β 90.0, γ 90.0
Sr 48e 0.605 0.341 0.382
N 24d 0.451 0.500 0.750
N 8b 0.750 0.250 0.250
Sr has 4 N at 2.45–2.49 Å.

VASP's OSZICAR for Sr3N2 at 16 GPa, and the stress from its OUTCAR, to which the script adds a correction for the finite basis (the Pulay stress):
       N       E                     dE             d eps       ncg     rms          rms(c)
DAV:   1    -0.634633335607E+03   -0.63463E+03   -0.10692E+01  1856   0.124E+01    0.791E+01
DAV:   2    -0.634529734314E+03    0.10360E+00   -0.39639E-01  2552   0.243E+00    0.448E+01
DAV:   3    -0.634516928088E+03    0.12806E-01   -0.16743E-01  2064   0.147E+00    0.137E+00
DAV:   4    -0.634514745644E+03    0.21824E-02   -0.13315E-02  2600   0.539E-01    0.156E+00
DAV:   5    -0.634514831022E+03   -0.85377E-04   -0.48094E-03  2072   0.218E-01    0.129E-01
DAV:   6    -0.634514715362E+03    0.11566E-03   -0.14244E-03  2416   0.125E-01    0.106E-01
DAV:   7    -0.634514683547E+03    0.31815E-04   -0.18491E-04  1984   0.475E-02    0.345E-02
DAV:   8    -0.634514685997E+03   -0.24502E-05   -0.74580E-05  1720   0.229E-02
   1 F= -.63451469E+03 E0= -.63451469E+03  d E =-.733087E-31
  in kB     159.72466   159.72466   159.72466     0.00000     0.00000     0.00000
  external pressure =      159.72 kB  Pullay stress =        0.00 kB
